# More states and competing phases in DFT: TlPd2Cl5

DFT here is VASP in r²SCAN+rVV10.

S2, as DFT relaxed it:
P-1; a 6.438, b 6.805, c 9.247, α 107.8, β 95.4, γ 95.6
Tl 2i 0.799 0.376 0.130
Pd 2i 0.445 0.148 0.670
Pd 2i 0.093 0.081 0.308
Cl 2i 0.889 0.838 0.101
Cl 2i 0.805 0.148 0.437
Cl 2i 0.388 0.024 0.183
Cl 2i 0.706 0.674 0.481
Cl 2i 0.333 0.550 0.198
Tl has 10 Cl at 3.19–3.69 Å; Pd has 4 Cl at 2.29–2.34 Å.

The relaxation of S2 on the coarser k-mesh, printed by the script:
step   energy/eV  volume/Å³  force/(eV/Å)  pressure/GPa  cycles
   1  -260.16924    380.874        0.2171         0.923       9
   2  -260.16502    388.539         0.216         0.436      13
   3   -260.1976    382.508        0.0183         0.131      12
   4  -260.20561    382.289        0.0477         0.066      11
   5  -260.21627    382.074        0.0688        -0.025      11
   6  -260.22322     381.13         0.039         0.045      11
   7    -260.221    381.927        0.0256          0.06      13
   8  -260.21501    379.577        0.1192         0.338      14
   9  -260.22384    380.744        0.0246         0.151      13
  10  -260.22441    380.511        0.0139         0.134      12

VASP's OSZICAR for S2, on the final 4×4×3 k-mesh:
       N       E                     dE             d eps       ncg     rms          rms(c)
DAV:   1    -0.260362152207E+03   -0.26036E+03   -0.33747E+00  7464   0.174E+01    0.337E+00
DAV:   2    -0.260215887353E+03    0.14626E+00   -0.65255E-01  9504   0.118E+01    0.195E+00
DAV:   3    -0.260223035808E+03   -0.71485E-02   -0.97275E-02  8560   0.238E+00    0.146E+00
DAV:   4    -0.260226950883E+03   -0.39151E-02   -0.33414E-02 10640   0.167E+00    0.413E-01
DAV:   5    -0.260224781304E+03    0.21696E-02   -0.61835E-03  8264   0.103E+00    0.233E-01
DAV:   6    -0.260224830563E+03   -0.49259E-04   -0.29668E-03 10544   0.345E-01    0.686E-02
DAV:   7    -0.260224836376E+03   -0.58134E-05   -0.23108E-04  8640   0.144E-01    0.326E-02
DAV:   8    -0.260224842578E+03   -0.62018E-05   -0.31633E-05  7056   0.348E-02    0.182E-02
DAV:   9    -0.260224843416E+03   -0.83842E-06   -0.27762E-06  3640   0.227E-02
   1 F= -.26022484E+03 E0= -.26022484E+03  d E =-.892888E-26

S13, as DFT relaxed it:
P-1; a 6.570, b 6.685, c 9.221, α 100.1, β 94.4, γ 106.6
Tl 2i 0.913 0.696 0.322
Pd 1h 0.500 0.500 0.500
Pd 2i 0.918 0.781 0.825
Pd 1d 0.500 0.000 0.000
Cl 2i 0.177 0.737 0.994
Cl 2i 0.332 0.173 0.344
Cl 2i 0.147 0.802 0.649
Cl 2i 0.407 0.683 0.329
Cl 2i 0.677 0.747 0.998
Tl has 10 Cl at 3.15–3.67 Å; Pd has 4 Cl at 2.29–2.33 Å.

The relaxation of S13 on the coarser k-mesh, printed by the script:
step   energy/eV  volume/Å³  force/(eV/Å)  pressure/GPa  cycles
   1  -260.10459    376.062        0.2009         0.942      11
   2  -260.10113     383.62        0.1978         0.444      13
   3   -260.1268    378.053        0.0487         0.105      11
   4  -260.12743     379.47        0.0238        -0.001      14
   5  -260.12878    378.638         0.004         0.118      13

VASP's OSZICAR for S13, on the final 4×4×3 k-mesh:
       N       E                     dE             d eps       ncg     rms          rms(c)
DAV:   1    -0.260252374402E+03   -0.26025E+03   -0.33325E+00  7504   0.173E+01    0.334E+00
DAV:   2    -0.260117736732E+03    0.13464E+00   -0.66140E-01  9296   0.117E+01    0.194E+00
DAV:   3    -0.260124449646E+03   -0.67129E-02   -0.10090E-01  8736   0.264E+00    0.144E+00
DAV:   4    -0.260128165762E+03   -0.37161E-02   -0.29276E-02 10552   0.155E+00    0.431E-01
DAV:   5    -0.260126424426E+03    0.17413E-02   -0.55085E-03  8440   0.913E-01    0.235E-01
DAV:   6    -0.260126447277E+03   -0.22851E-04   -0.22678E-03  9944   0.280E-01    0.697E-02
DAV:   7    -0.260126465900E+03   -0.18624E-04   -0.22112E-04  8528   0.874E-02    0.231E-02
DAV:   8    -0.260126467111E+03   -0.12111E-05   -0.11968E-05  4336   0.434E-02
   1 F= -.26012647E+03 E0= -.26012647E+03  d E =-.180990E-74

S14, as DFT relaxed it:
P1; a 6.455, b 6.572, c 18.736, α 95.4, β 96.2, γ 104.1
Tl 0.350 0.130 0.691
Tl 0.720 0.835 0.817
Tl 0.322 0.350 0.188
Tl 0.674 0.075 0.319
Pd 0.035 0.470 0.753
Pd 0.494 0.836 0.005
Pd 0.780 0.184 0.569
Pd 0.246 0.257 0.935
Pd 0.999 0.714 0.255
Pd 0.513 0.600 0.504
Pd 0.759 0.421 0.069
Pd 0.246 0.014 0.439
Cl 0.741 0.136 0.983
Cl 0.823 0.978 0.659
Cl 0.262 0.301 0.525
Cl 0.284 0.497 0.853
Cl 0.232 0.990 0.845
Cl 0.278 0.806 0.532
Cl 0.797 0.470 0.652
Cl 0.736 0.639 0.979
Cl 0.754 0.330 0.814
Cl 0.320 0.624 0.694
Cl 0.762 0.900 0.482
Cl 0.788 0.215 0.160
Cl 0.247 0.530 0.025
Cl 0.205 0.213 0.347
Cl 0.230 0.724 0.359
Cl 0.243 0.030 0.024
Cl 0.769 0.706 0.151
Cl 0.749 0.396 0.477
Cl 0.707 0.587 0.313
Cl 0.290 0.841 0.195
Tl has 9 or 10 Cl at 3.18–3.83 Å; Pd has 4 Cl at 2.29–2.34 Å.

The relaxation of S14 on the coarser k-mesh, printed by the script:
step   energy/eV  volume/Å³  force/(eV/Å)  pressure/GPa  cycles
   1  -520.07575    759.084        0.2166         0.965      11
   2   -520.0634    774.345        0.2107         0.466      14
   3  -520.13675    759.321        0.0721         0.418      11
   4  -520.14704    763.208        0.0332         0.004      13
   5   -520.1507    760.777          0.05         -0.01      11
   6  -520.15086    760.555        0.0093         0.066      14

VASP's OSZICAR for S14, on the final 4×4×2 k-mesh:
       N       E                     dE             d eps       ncg     rms          rms(c)
DAV:   1    -0.520729838110E+03   -0.52073E+03   -0.78209E+00 11312   0.219E+01    0.573E+00
DAV:   2    -0.520201365399E+03    0.52847E+00   -0.18073E+00 12768   0.149E+01    0.276E+00
DAV:   3    -0.520230783807E+03   -0.29418E-01   -0.32390E-01 14064   0.294E+00    0.220E+00
DAV:   4    -0.520239218620E+03   -0.84348E-02   -0.71447E-02 15232   0.205E+00    0.841E-01
DAV:   5    -0.520234631214E+03    0.45874E-02   -0.16489E-02 13120   0.113E+00    0.525E-01
DAV:   6    -0.520234503715E+03    0.12750E-03   -0.63357E-03 15568   0.426E-01    0.155E-01
DAV:   7    -0.520234558441E+03   -0.54727E-04   -0.72527E-04 13264   0.144E-01    0.550E-02
DAV:   8    -0.520234570036E+03   -0.11595E-04   -0.13279E-04 13336   0.681E-02    0.265E-02
DAV:   9    -0.520234574432E+03   -0.43965E-05   -0.90827E-06  5368   0.272E-02
   1 F= -.52023457E+03 E0= -.52023457E+03  d E =-.890413E-16

S15, as DFT relaxed it:
P1; a 6.548, b 9.581, c 25.194, α 80.9, β 83.6, γ 78.7
Tl 0.955 0.366 0.043
Tl 0.867 0.633 0.206
Tl 0.239 0.379 0.292
Tl 0.065 0.633 0.458
Tl 0.747 0.362 0.541
Tl 0.683 0.636 0.708
Tl 0.355 0.363 0.792
Tl 0.282 0.637 0.956
Pd 0.443 0.501 0.122
Pd 0.289 0.133 0.183
Pd 0.136 0.871 0.067
Pd 0.622 0.003 0.001
Pd 0.617 0.502 0.375
Pd 0.897 0.130 0.432
Pd 0.314 0.876 0.317
Pd 0.793 0.009 0.251
Pd 0.214 0.498 0.625
Pd 0.497 0.132 0.683
Pd 0.933 0.866 0.567
Pd 0.414 0.998 0.500
Pd 0.821 0.500 0.875
Pd 0.102 0.134 0.934
Pd 0.540 0.867 0.817
Pd 0.018 0.000 0.750
Cl 0.576 0.947 0.194
Cl 0.450 0.716 0.066
Cl 0.014 0.321 0.171
Cl 0.517 0.287 0.178
Cl 0.399 0.620 0.196
Cl 0.961 0.681 0.078
Cl 0.072 0.964 0.188
Cl 0.322 0.059 0.058
Cl 0.824 0.037 0.066
Cl 0.461 0.384 0.048
Cl 0.210 0.964 0.436
Cl 0.628 0.720 0.323
Cl 0.073 0.320 0.421
Cl 0.583 0.285 0.428
Cl 0.552 0.614 0.452
Cl 0.131 0.692 0.327
Cl 0.713 0.941 0.443
Cl 0.507 0.060 0.313
Cl 0.012 0.051 0.311
Cl 0.709 0.389 0.300
Cl 0.814 0.969 0.686
Cl 0.248 0.712 0.570
Cl 0.670 0.323 0.672
Cl 0.180 0.285 0.680
Cl 0.179 0.614 0.700
Cl 0.758 0.676 0.577
Cl 0.317 0.942 0.693
Cl 0.115 0.055 0.558
Cl 0.618 0.031 0.565
Cl 0.251 0.383 0.550
Cl 0.419 0.970 0.936
Cl 0.856 0.714 0.820
Cl 0.275 0.324 0.923
Cl 0.786 0.286 0.929
Cl 0.780 0.616 0.950
Cl 0.367 0.676 0.826
Cl 0.921 0.944 0.944
Cl 0.720 0.057 0.808
Cl 0.223 0.030 0.815
Cl 0.859 0.385 0.799
Tl has 8 or 9 Cl at 3.12–3.69 Å; Pd has 4 Cl at 2.28–2.34 Å.

The relaxation of S15 on the coarser k-mesh, printed by the script:
step    energy/eV  volume/Å³  force/(eV/Å)  pressure/GPa  cycles
   1  -1040.14028   1522.206        0.1984         0.951       8
   2  -1040.11314   1552.826        0.1957         0.458      13
   3  -1040.25384   1522.414        0.0666         0.383      13
   4   -1040.2729   1523.955        0.0414         0.088      13
   5  -1040.27481   1525.436        0.0145          0.09      11

VASP's OSZICAR for S15, on the final 4×3×1 k-mesh:
       N       E                     dE             d eps       ncg     rms          rms(c)
DAV:   1    -0.104033245085E+04   -0.10403E+04   -0.12409E+01  6990   0.119E+01    0.462E+00
DAV:   2    -0.104041605339E+04   -0.83603E-01   -0.12153E+00 10740   0.475E+00    0.412E+00
DAV:   3    -0.104042219942E+04   -0.61460E-02   -0.59209E-02  9735   0.126E+00    0.309E+00
DAV:   4    -0.104043091414E+04   -0.87147E-02   -0.27989E-02  9660   0.651E-01    0.532E-01
DAV:   5    -0.104043132206E+04   -0.40792E-03   -0.31880E-03 10755   0.211E-01    0.232E-01
DAV:   6    -0.104043135275E+04   -0.30683E-04   -0.33446E-04  9345   0.933E-02    0.117E-01
DAV:   7    -0.104043137839E+04   -0.25643E-04   -0.14337E-04  7710   0.463E-02    0.286E-02
DAV:   8    -0.104043137539E+04    0.29991E-05   -0.13895E-05  3855   0.263E-02
   1 F= -.10404314E+04 E0= -.10404314E+04  d E =-.164681E-20

S18, as DFT relaxed it:
P-1; a 4.242, b 7.971, c 12.053, α 106.6, β 93.1, γ 96.1
Tl 2i 0.475 0.449 0.833
Pd 1a 0.000 0.000 0.000
Pd 1f 0.500 0.000 0.500
Pd 2i 0.932 0.840 0.683
Cl 2i 0.574 0.728 0.519
Cl 2i 0.301 0.954 0.842
Cl 2i 0.034 0.714 0.006
Cl 2i 0.018 0.441 0.318
Cl 2i 0.148 0.880 0.333
Tl has 8 Cl at 3.05–3.58 Å; Pd has 4 Cl at 2.27–2.35 Å.

The relaxation of S18 on the coarser k-mesh, printed by the script:
step   energy/eV  volume/Å³  force/(eV/Å)  pressure/GPa  cycles
   1  -259.94558    387.453        0.1947         0.837       9
   2  -259.93414    395.246        0.1904         0.428      13
   3  -259.97234    385.256        0.0187         0.141      14
   4  -259.97271    385.567        0.0182         0.089      11
   5  -259.97314    386.737        0.0109         0.084      11

VASP's OSZICAR for S18, on the final 6×3×2 k-mesh:
       N       E                     dE             d eps       ncg     rms          rms(c)
DAV:   1    -0.260305617376E+03   -0.26031E+03   -0.38893E+00  6104   0.234E+01    0.439E+00
DAV:   2    -0.259957543917E+03    0.34807E+00   -0.11503E+00  6808   0.159E+01    0.205E+00
DAV:   3    -0.259971089804E+03   -0.13546E-01   -0.18823E-01  7000   0.328E+00    0.140E+00
DAV:   4    -0.259973046891E+03   -0.19571E-02   -0.32427E-02  7992   0.157E+00    0.701E-01
DAV:   5    -0.259973116641E+03   -0.69750E-04   -0.47292E-03  7824   0.726E-01    0.202E-01
DAV:   6    -0.259973047166E+03    0.69476E-04   -0.13587E-03  7736   0.253E-01    0.703E-02
DAV:   7    -0.259973054659E+03   -0.74929E-05   -0.12494E-04  6976   0.863E-02    0.365E-02
DAV:   8    -0.259973054039E+03    0.61967E-06   -0.19510E-05  4632   0.329E-02
   1 F= -.25997305E+03 E0= -.25997305E+03  d E =-.748180-122

S22, as DFT relaxed it:
P-1; a 6.582, b 6.597, c 9.901, α 101.7, β 107.7, γ 103.7
Tl 2i 0.598 0.276 0.363
Pd 1b 0.000 0.000 0.500
Pd 2i 0.134 0.741 0.161
Pd 1e 0.500 0.500 0.000
Cl 2i 0.320 0.763 0.996
Cl 2i 0.047 0.310 0.677
Cl 2i 0.461 0.762 0.339
Cl 2i 0.904 0.777 0.639
Cl 2i 0.805 0.746 0.985
Tl has 10 Cl at 3.14–3.72 Å; Pd has 4 Cl at 2.29–2.34 Å.

The relaxation of S22 on the coarser k-mesh, printed by the script:
step   energy/eV  volume/Å³  force/(eV/Å)  pressure/GPa  cycles
   1  -260.10825    378.524        0.2039         0.898       9
   2  -260.10309    386.135        0.2004         0.418      14
   3  -260.13045    379.294        0.0179         0.142      12
   4  -260.13244    378.988        0.0414          0.09      11
   5  -260.13313    379.852        0.0097         0.061      12

VASP's OSZICAR for S22, on the final 4×4×3 k-mesh:
       N       E                     dE             d eps       ncg     rms          rms(c)
DAV:   1    -0.260274508512E+03   -0.26027E+03   -0.34067E+00  7472   0.178E+01    0.344E+00
DAV:   2    -0.260122592281E+03    0.15192E+00   -0.69949E-01  9528   0.120E+01    0.195E+00
DAV:   3    -0.260129833857E+03   -0.72416E-02   -0.95726E-02  8560   0.237E+00    0.145E+00
DAV:   4    -0.260134089864E+03   -0.42560E-02   -0.31961E-02 10560   0.167E+00    0.410E-01
DAV:   5    -0.260131817866E+03    0.22720E-02   -0.63222E-03  8240   0.102E+00    0.251E-01
DAV:   6    -0.260131858331E+03   -0.40465E-04   -0.28714E-03 10088   0.316E-01    0.659E-02
DAV:   7    -0.260131874098E+03   -0.15767E-04   -0.23022E-04  8920   0.110E-01    0.281E-02
DAV:   8    -0.260131876467E+03   -0.23681E-05   -0.13912E-05  4640   0.406E-02
   1 F= -.26013188E+03 E0= -.26013188E+03  d E =-.692773-117

S23, as DFT relaxed it:
P-1; a 6.605, b 7.466, c 8.114, α 73.5, β 85.1, γ 84.4
Tl 2i 0.166 0.710 0.601
Pd 2i 0.670 0.165 0.832
Pd 2i 0.326 0.336 0.165
Cl 2i 0.295 0.374 0.438
Cl 2i 0.175 0.634 0.055
Cl 2i 0.652 0.707 0.108
Cl 2i 0.479 0.039 0.278
Cl 2i 0.986 0.046 0.755
Tl has 9 Cl at 3.13–3.68 Å; Pd has 4 Cl at 2.29–2.32 Å.

The relaxation of S23 on the coarser k-mesh, printed by the script:
step   energy/eV  volume/Å³  force/(eV/Å)  pressure/GPa  cycles
   1  -260.05178    379.741        0.2069         0.923       9
   2  -260.04686     387.37        0.2027         0.474      13
   3  -260.07362    381.068        0.0127         0.113      11

VASP's OSZICAR for S23, on the final 4×3×3 k-mesh:
       N       E                     dE             d eps       ncg     rms          rms(c)
DAV:   1    -0.260190323918E+03   -0.26019E+03   -0.32824E+00  5504   0.165E+01    0.326E+00
DAV:   2    -0.260072697076E+03    0.11763E+00   -0.61023E-01  7032   0.110E+01    0.186E+00
DAV:   3    -0.260079204356E+03   -0.65073E-02   -0.86820E-02  6472   0.230E+00    0.140E+00
DAV:   4    -0.260083192845E+03   -0.39885E-02   -0.30052E-02  7896   0.154E+00    0.382E-01
DAV:   5    -0.260080984320E+03    0.22085E-02   -0.59505E-03  6072   0.101E+00    0.223E-01
DAV:   6    -0.260081076101E+03   -0.91781E-04   -0.27825E-03  7360   0.286E-01    0.581E-02
DAV:   7    -0.260081081559E+03   -0.54575E-05   -0.20108E-04  6760   0.112E-01    0.304E-02
DAV:   8    -0.260081082842E+03   -0.12835E-05   -0.14435E-05  3480   0.353E-02
   1 F= -.26008108E+03 E0= -.26008108E+03  d E =-.263074E-20

S24, as DFT relaxed it:
P-1; a 6.379, b 6.451, c 10.533, α 106.4, β 100.2, γ 102.5
Tl 2i 0.413 0.748 0.650
Pd 2i 0.169 0.635 0.188
Pd 1b 0.000 0.000 0.500
Pd 1a 0.000 0.000 0.000
Cl 2i 0.908 0.517 0.649
Cl 2i 0.738 0.195 0.972
Cl 2i 0.713 0.667 0.921
Cl 2i 0.050 0.942 0.282
Cl 2i 0.635 0.784 0.405
Tl has 9 Cl at 3.19–3.77 Å; Pd has 4 Cl at 2.29–2.34 Å.

The relaxation of S24 on the coarser k-mesh, printed by the script:
step   energy/eV  volume/Å³  force/(eV/Å)  pressure/GPa  cycles
   1  -260.09351    391.355        0.1866         0.846      11
   2  -260.08707    399.227        0.1836         0.401      14
   3  -260.11555    392.321        0.0273         0.047      12
   4   -260.1169    392.779        0.0119         0.117      11

VASP's OSZICAR for S24, on the final 4×4×3 k-mesh:
       N       E                     dE             d eps       ncg     rms          rms(c)
DAV:   1    -0.260381630048E+03   -0.26038E+03   -0.36631E+00  7487   0.228E+01    0.413E+00
DAV:   2    -0.260105304168E+03    0.27633E+00   -0.10062E+00  8784   0.158E+01    0.203E+00
DAV:   3    -0.260115062667E+03   -0.97585E-02   -0.19923E-01  9143   0.435E+00    0.146E+00
DAV:   4    -0.260116205732E+03   -0.11431E-02   -0.29987E-02 10056   0.149E+00    0.899E-01
DAV:   5    -0.260117610669E+03   -0.14049E-02   -0.69622E-03  9487   0.519E-01    0.211E-01
DAV:   6    -0.260117362575E+03    0.24809E-03   -0.15380E-03  9832   0.416E-01    0.958E-02
DAV:   7    -0.260117383759E+03   -0.21184E-04   -0.33738E-04  9088   0.147E-01    0.484E-02
DAV:   8    -0.260117380783E+03    0.29766E-05   -0.46080E-05  8392   0.735E-02
   1 F= -.26011738E+03 E0= -.26011738E+03  d E =-.927325E-35

S25, as DFT relaxed it:
P21/c; a 9.908, b 10.341, c 7.537, α 90.0, β 98.7, γ 90.0
Tl 4e 0.951 0.384 0.297
Pd 4e 0.632 0.252 0.742
Pd 4e 0.289 0.248 0.907
Cl 4e 0.805 0.125 0.156
Cl 4e 0.108 0.135 0.479
Cl 4e 0.633 0.120 0.494
Cl 4e 0.290 0.380 0.660
Cl 4e 0.463 0.379 0.327
Tl has 8 Cl at 3.06–3.59 Å; Pd has 4 Cl at 2.30–2.32 Å.

The relaxation of S25 on the coarser k-mesh, printed by the script:
step   energy/eV  volume/Å³  force/(eV/Å)  pressure/GPa  cycles
   1   -520.0781    759.145        0.1833         0.926       9
   2  -520.06579    774.395        0.1739         0.488      13
   3  -520.12188    759.046        0.0568         0.391      12
   4  -520.12834    760.201        0.0143         0.116      11
   5   -520.1284    762.729        0.0079         0.113      11
   6  -520.12688    765.833        0.0109        -0.048      11
   7  -520.12867    763.281        0.0038         0.035      14

VASP's OSZICAR for S25, on the final 3×3×3 k-mesh:
       N       E                     dE             d eps       ncg     rms          rms(c)
DAV:   1    -0.520112494015E+03   -0.52011E+03   -0.59839E+00  5202   0.122E+01    0.340E+00
DAV:   2    -0.520129654139E+03   -0.17160E-01   -0.73412E-01  7576   0.657E+00    0.305E+00
DAV:   3    -0.520134128762E+03   -0.44746E-02   -0.51524E-02  6776   0.146E+00    0.226E+00
DAV:   4    -0.520138643468E+03   -0.45147E-02   -0.28390E-02  7200   0.949E-01    0.287E-01
DAV:   5    -0.520137975501E+03    0.66797E-03   -0.43581E-03  7150   0.594E-01    0.180E-01
DAV:   6    -0.520138046318E+03   -0.70817E-04   -0.10588E-03  7048   0.159E-01    0.868E-02
DAV:   7    -0.520138032092E+03    0.14226E-04   -0.17833E-04  6959   0.885E-02    0.240E-02
DAV:   8    -0.520138037140E+03   -0.50471E-05   -0.98441E-06  2736   0.298E-02
   1 F= -.52013804E+03 E0= -.52013804E+03  d E =-.235816E-93

S27, as DFT relaxed it:
P21/c; a 10.284, b 10.785, c 7.247, α 90.0, β 99.3, γ 90.0
Tl 4e 0.176 0.605 0.256
Pd 4e 0.505 0.756 0.579
Pd 4e 0.140 0.251 0.835
Cl 4e 0.138 0.383 0.583
Cl 4e 0.507 0.616 0.335
Cl 4e 0.032 0.641 0.831
Cl 4e 0.677 0.161 0.845
Cl 4e 0.314 0.363 0.001
Tl has 9 Cl at 3.09–3.61 Å; Pd has 4 Cl at 2.29–2.34 Å.

The relaxation of S27 on the coarser k-mesh, printed by the script:
step   energy/eV  volume/Å³  force/(eV/Å)  pressure/GPa  cycles
   1  -519.97397    788.494        0.2251         0.832       9
   2  -519.96873    804.367        0.2198         0.448      14
   3  -520.01198    793.195         0.008         0.086      14

VASP's OSZICAR for S27, on the final 3×3×2 k-mesh:
       N       E                     dE             d eps       ncg     rms          rms(c)
DAV:   1    -0.520027503737E+03   -0.52003E+03   -0.59831E+00  5206   0.123E+01    0.358E+00
DAV:   2    -0.520011520102E+03    0.15984E-01   -0.77025E-01  7128   0.753E+00    0.308E+00
DAV:   3    -0.520018880355E+03   -0.73603E-02   -0.78093E-02  6814   0.165E+00    0.220E+00
DAV:   4    -0.520023916014E+03   -0.50357E-02   -0.37292E-02  7120   0.114E+00    0.342E-01
DAV:   5    -0.520022312967E+03    0.16030E-02   -0.62547E-03  6847   0.740E-01    0.211E-01
DAV:   6    -0.520022434904E+03   -0.12194E-03   -0.24281E-03  6800   0.189E-01    0.819E-02
DAV:   7    -0.520022423639E+03    0.11265E-04   -0.27524E-04  7080   0.978E-02    0.223E-02
DAV:   8    -0.520022430853E+03   -0.72144E-05   -0.15392E-05  2800   0.393E-02
   1 F= -.52002243E+03 E0= -.52002243E+03  d E =-.287076E-23

S30, as DFT relaxed it:
P-1; a 6.489, b 10.602, c 12.697, α 105.1, β 101.5, γ 105.2
Tl 2i 0.781 0.636 0.201
Tl 2i 0.718 0.658 0.720
Pd 1c 0.000 0.500 0.000
Pd 2i 0.446 0.850 0.053
Pd 1a 0.000 0.000 0.000
Pd 1g 0.000 0.500 0.500
Pd 2i 0.370 0.802 0.421
Pd 1b 0.000 0.000 0.500
Cl 2i 0.335 0.101 0.644
Cl 2i 0.922 0.285 0.022
Cl 2i 0.548 0.668 0.966
Cl 2i 0.745 0.411 0.822
Cl 2i 0.806 0.048 0.632
Cl 2i 0.330 0.034 0.135
Cl 2i 0.926 0.280 0.513
Cl 2i 0.527 0.644 0.461
Cl 2i 0.813 0.402 0.308
Cl 2i 0.816 0.991 0.138
Tl has 8 Cl at 3.17–3.51 Å; Pd has 4 Cl at 2.29–2.34 Å.

The relaxation of S30 on the coarser k-mesh, printed by the script:
step   energy/eV  volume/Å³  force/(eV/Å)  pressure/GPa  cycles
   1  -520.09117    776.733        0.2153         0.946      11
   2  -520.07763    792.357        0.2069         0.505      13
   3  -520.14982    777.272        0.0405         0.101      12
   4  -520.15435    779.382        0.0148         0.043      14

VASP's OSZICAR for S30, on the final 4×3×2 k-mesh:
       N       E                     dE             d eps       ncg     rms          rms(c)
DAV:   1    -0.520572246680E+03   -0.52057E+03   -0.72024E+00  7832   0.197E+01    0.517E+00
DAV:   2    -0.520191843198E+03    0.38040E+00   -0.15256E+00  9664   0.130E+01    0.271E+00
DAV:   3    -0.520211094462E+03   -0.19251E-01   -0.24077E-01  9472   0.268E+00    0.217E+00
DAV:   4    -0.520218887650E+03   -0.77932E-02   -0.64720E-02 10776   0.189E+00    0.645E-01
DAV:   5    -0.520214625609E+03    0.42620E-02   -0.16190E-02  8928   0.115E+00    0.389E-01
DAV:   6    -0.520214704577E+03   -0.78967E-04   -0.58059E-03 10592   0.357E-01    0.122E-01
DAV:   7    -0.520214723797E+03   -0.19221E-04   -0.70017E-04  9464   0.177E-01    0.499E-02
DAV:   8    -0.520214742164E+03   -0.18367E-04   -0.10593E-04  8496   0.633E-02    0.291E-02
DAV:   9    -0.520214748511E+03   -0.63472E-05   -0.78650E-06  3728   0.269E-02
   1 F= -.52021475E+03 E0= -.52021475E+03  d E =-.298848-118

S40, as DFT relaxed it:
P-1; a 5.441, b 7.572, c 9.768, α 82.6, β 78.6, γ 75.5
Tl 2i 0.229 0.279 0.000
Pd 2i 0.498 0.669 0.326
Pd 2i 0.503 0.831 0.672
Cl 2i 0.731 0.084 0.114
Cl 2i 0.747 0.402 0.816
Cl 2i 0.753 0.372 0.326
Cl 2i 0.756 0.035 0.674
Cl 2i 0.243 0.264 0.536
Tl has 6 Cl at 3.04–3.34 Å; Pd has 4 Cl at 2.30–2.32 Å.

The relaxation of S40 on the coarser k-mesh, printed by the script:
step   energy/eV  volume/Å³  force/(eV/Å)  pressure/GPa  cycles
   1  -260.03763     377.98        0.1825         0.943       9
   2  -260.03169    385.573        0.1752         0.511      13
   3  -260.06495    378.347        0.0254         0.178      12
   4  -260.06745     380.06        0.0164         0.046      14
   5  -260.06926    381.044        0.0478        -0.123      14
   6  -260.05474    382.215        0.1387        -0.469      13
   7  -260.07106    381.053        0.0255        -0.025      13
   8  -260.07159    380.592        0.0098         0.082      14

VASP's OSZICAR for S40, on the final 5×3×3 k-mesh:
       N       E                     dE             d eps       ncg     rms          rms(c)
DAV:   1    -0.260242053092E+03   -0.26024E+03   -0.34938E+00  6728   0.185E+01    0.363E+00
DAV:   2    -0.260062354232E+03    0.17970E+00   -0.77850E-01  8344   0.129E+01    0.195E+00
DAV:   3    -0.260069760640E+03   -0.74064E-02   -0.10828E-01  7944   0.252E+00    0.145E+00
DAV:   4    -0.260074679519E+03   -0.49189E-02   -0.37146E-02  9112   0.184E+00    0.448E-01
DAV:   5    -0.260071712371E+03    0.29671E-02   -0.78137E-03  7488   0.115E+00    0.279E-01
DAV:   6    -0.260071763332E+03   -0.50961E-04   -0.32542E-03  8720   0.303E-01    0.606E-02
DAV:   7    -0.260071788031E+03   -0.24699E-04   -0.23796E-04  7240   0.770E-02    0.271E-02
DAV:   8    -0.260071791428E+03   -0.33974E-05   -0.21337E-05  5448   0.513E-02
   1 F= -.26007179E+03 E0= -.26007179E+03  d E =-.246704-109

TlCl, as DFT relaxed it:
Pm-3m; a 3.795, b 3.795, c 3.795, α 90.0, β 90.0, γ 90.0
Tl 1a 0.000 0.000 0.000
Cl 1b 0.500 0.500 0.500
Tl has 8 Cl at 3.29 Å.

The relaxation of TlCl on the coarser k-mesh, printed by the script:
step  energy/eV  volume/Å³  force/(eV/Å)  pressure/GPa  cycles
   1  -60.75528     56.508             0        -0.912       8
   2  -60.76002     55.385             0        -0.341      10
   3  -60.76091     54.646             0         0.077      11

VASP's OSZICAR for TlCl, on the final 6×6×6 k-mesh:
       N       E                     dE             d eps       ncg     rms          rms(c)
DAV:   1    -0.607625330032E+02   -0.60763E+02   -0.38303E-01  1552   0.579E+00    0.712E-01
DAV:   2    -0.607602720607E+02    0.22609E-02   -0.15126E-02  2032   0.145E+00    0.443E-01
DAV:   3    -0.607601341000E+02    0.13796E-03   -0.19079E-03  1648   0.596E-01    0.152E-01
DAV:   4    -0.607601875904E+02   -0.53490E-04   -0.10027E-04  1696   0.904E-02    0.329E-02
DAV:   5    -0.607601941383E+02   -0.65480E-05   -0.11142E-05  1616   0.310E-02    0.586E-03
DAV:   6    -0.607601963491E+02   -0.22107E-05   -0.68970E-07  1728   0.585E-03    0.196E-03
DAV:   7    -0.607601967350E+02   -0.38599E-06   -0.21061E-07  1504   0.255E-03
   1 F= -.60760197E+02 E0= -.60760197E+02  d E =-.809664E-84

TlPdCl3, as DFT relaxed it:
P21/m; a 4.038, b 7.659, c 7.936, α 90.0, β 92.9, γ 90.0
Tl 2e 0.007 0.750 0.515
Pd 2b 0.500 0.500 0.000
Cl 4f 0.477 0.506 0.289
Cl 2e 0.830 0.250 0.019
Tl has 9 Cl at 3.20–3.72 Å; Pd has 4 Cl at 2.30–2.33 Å.

The relaxation of TlPdCl3 on the coarser k-mesh, printed by the script:
step   energy/eV  volume/Å³  force/(eV/Å)  pressure/GPa  cycles
   1  -191.01004    244.955        0.1977         0.817       8
   2  -191.00435    249.882        0.1931         0.261      12
   3  -191.03083    245.121        0.0213          0.13      11
   4  -191.03135    245.087        0.0053         0.109      11

VASP's OSZICAR for TlPdCl3, on the final 6×3×3 k-mesh:
       N       E                     dE             d eps       ncg     rms          rms(c)
DAV:   1    -0.191121237942E+03   -0.19112E+03   -0.22867E+00  3902   0.190E+01    0.275E+00
DAV:   2    -0.191052200474E+03    0.69037E-01   -0.46180E-01  4744   0.105E+01    0.139E+00
DAV:   3    -0.191054862246E+03   -0.26618E-02   -0.55984E-02  4510   0.235E+00    0.100E+00
DAV:   4    -0.191057360919E+03   -0.24987E-02   -0.15226E-02  5152   0.123E+00    0.288E-01
DAV:   5    -0.191056484578E+03    0.87634E-03   -0.25392E-03  4408   0.749E-01    0.156E-01
DAV:   6    -0.191056523682E+03   -0.39104E-04   -0.10524E-03  4592   0.227E-01    0.358E-02
DAV:   7    -0.191056521065E+03    0.26170E-05   -0.61199E-05  4472   0.599E-02    0.161E-02
DAV:   8    -0.191056520762E+03    0.30248E-06   -0.32118E-06  2192   0.191E-02
   1 F= -.19105652E+03 E0= -.19105652E+03  d E =-.161317E-72

Tl2PdCl6, as DFT relaxed it:
Fm-3m; a 9.673, b 9.673, c 9.673, α 90.0, β 90.0, γ 90.0
Tl 8c 0.250 0.250 0.750
Pd 4a 0.000 0.000 0.000
Cl 24e 0.500 0.740 0.000
Tl has 12 Cl at 3.42 Å; Pd has 6 Cl at 2.32 Å.

The relaxation of Tl2PdCl6 on the coarser k-mesh, printed by the script:
step   energy/eV  volume/Å³  force/(eV/Å)  pressure/GPa  cycles
   1  -169.44852    234.008        0.0328        -0.795       9
   2  -169.46462    229.359        0.0366        -0.402      12
   3   -169.4685    225.437        0.0006         0.146      13
   4  -169.46832    226.266        0.0005          0.05      11

VASP's OSZICAR for Tl2PdCl6, on the final 4×4×4 k-mesh:
       N       E                     dE             d eps       ncg     rms          rms(c)
DAV:   1    -0.169521622332E+03   -0.16952E+03   -0.16977E+00  1248   0.142E+01    0.241E+00
DAV:   2    -0.169474739644E+03    0.46883E-01   -0.36576E-01  1616   0.114E+01    0.156E+00
DAV:   3    -0.169463773195E+03    0.10966E-01   -0.74279E-02  1556   0.385E+00    0.983E-01
DAV:   4    -0.169466351415E+03   -0.25782E-02   -0.21517E-02  1704   0.147E+00    0.394E-01
DAV:   5    -0.169465209432E+03    0.11420E-02   -0.21112E-03  1596   0.779E-01    0.211E-01
DAV:   6    -0.169465225533E+03   -0.16101E-04   -0.12321E-03  1552   0.241E-01    0.452E-02
DAV:   7    -0.169465229152E+03   -0.36185E-05   -0.73415E-05  1436   0.477E-02    0.180E-02
DAV:   8    -0.169465229388E+03   -0.23568E-06   -0.36249E-06   792   0.235E-02
   1 F= -.16946523E+03 E0= -.16946523E+03  d E =-.451020E-17

Tl2PdCl5, as DFT relaxed it:
P4/mmm; a 6.754, b 6.754, c 4.908, α 90.0, β 90.0, γ 90.0
Tl 2e 0.000 0.500 0.500
Pd 1a 0.000 0.000 0.000
Cl 4j 0.244 0.244 0.000
Cl 1b 0.000 0.000 0.500
Tl has 10 Cl at 3.38–3.42 Å; Pd has 6 Cl at 2.33–2.45 Å.

The relaxation of Tl2PdCl5 on the coarser k-mesh, printed by the script:
step   energy/eV  volume/Å³  force/(eV/Å)  pressure/GPa  cycles
   1  -162.70177    231.926        0.0579        -0.615      22
   2   -162.7164    227.317        0.0578        -0.238      12
   3  -162.72729    222.698        0.0165         0.199      14
   4  -162.72781    223.921        0.0003          0.06      12

VASP's OSZICAR for Tl2PdCl5, on the final 7×5×5 k-mesh:
       N       E                     dE             d eps       ncg     rms          rms(c)
DAV:   1     0.119718236859E+04    0.11972E+04   -0.42240E+04  6144   0.178E+03
DAV:   2     0.609894372651E+02   -0.11362E+04   -0.10588E+04  5864   0.640E+02
DAV:   3    -0.169784751025E+03   -0.23077E+03   -0.21669E+03  8760   0.328E+02
DAV:   4    -0.192875827968E+03   -0.23091E+02   -0.22520E+02  9048   0.109E+02
DAV:   5    -0.194029309637E+03   -0.11535E+01   -0.11481E+01  8968   0.243E+01
DAV:   6    -0.194104406580E+03   -0.75097E-01   -0.75025E-01  9216   0.563E+00    0.365E+01
DAV:   7    -0.162697374798E+03    0.31407E+02   -0.22449E+01  7608   0.541E+01    0.241E+01
DAV:   8    -0.162761865921E+03   -0.64491E-01   -0.37116E+00 10008   0.148E+01    0.216E+01
DAV:   9    -0.162802984897E+03   -0.41119E-01   -0.27959E-01  7440   0.318E+00    0.192E+01
DAV:  10    -0.162765714957E+03    0.37270E-01   -0.71513E-01  7696   0.120E+01    0.317E+00
DAV:  11    -0.162770392945E+03   -0.46780E-02   -0.69623E-02  9440   0.306E+00    0.112E+00
DAV:  12    -0.162768470847E+03    0.19221E-02   -0.19750E-02  7952   0.153E+00    0.910E-01
DAV:  13    -0.162768625129E+03   -0.15428E-03   -0.30415E-03  8984   0.744E-01    0.283E-01
DAV:  14    -0.162768836710E+03   -0.21158E-03   -0.21950E-03  7416   0.455E-01    0.138E-01
DAV:  15    -0.162768895410E+03   -0.58701E-04   -0.19255E-04  9424   0.108E-01    0.142E-01
DAV:  16    -0.162769076825E+03   -0.18141E-03   -0.25629E-04  6288   0.776E-02    0.374E-02
DAV:  17    -0.162769107461E+03   -0.30635E-04   -0.30326E-05  8152   0.473E-02    0.185E-02
DAV:  18    -0.162769125215E+03   -0.17755E-04   -0.98186E-06  5496   0.195E-02    0.121E-02
DAV:  19    -0.162769138364E+03   -0.13149E-04   -0.74954E-06  5656   0.170E-02    0.788E-03
DAV:  20    -0.162769139628E+03   -0.12640E-05   -0.16483E-06  4384   0.124E-02
   1 F= -.16276914E+03 E0= -.16276343E+03  d E =-.114138E-01  mag=    -0.0271
